# Powder patterns and thermal motion: TiMn2Se4O2, polymorph F1

DFT here is VASP in r²SCAN+rVV10.

The nominal charges in TiMn2Se4O2 are Ti +4, Mn +4, Se -2 and O -2.

Conventional cell of polymorph F1 at 300 K, from DFT's static cell and the learned potential's expansion by zero-point and thermal motion together
Polymorph F1's values are those of ordering F1-1 (P2_1, 18 atoms) alone. It stands for 100% of the weight at 300 K, which is its own and that of any other orderings that weren't calculated and are assigned to it. It is periodic, so disorder among the sites isn't included.
| Space group | a (Å) | b | c | α (°) | β | γ |
| --- | --- | --- | --- | --- | --- | --- |
| P2_1 | 7.155 | 5.215 | 9.442 | 90.0 | 101.4 | 90.0 |

Its highest X-ray peaks from 2θ = 3.1° to 70°, simulated for a wavelength of 1.5406 Å and lines 0.12° wide, each given by the reflection that adds the most at its top, and how far the learned potential's own cell would shift that
| h k l | d (Å) | 2θ (°) | Peak's height (highest = 100) | Shift in 2θ (°) |
| --- | --- | --- | --- | --- |
| 1 1 −2 | 3.304 | 26.96 | 93 | 0.02 |
| 2 0 1 | 3.083 | 28.94 | 29 | 0.01 |
| 2 1 −1 | 2.916 | 30.63 | 29 | 0.06 |
| 2 1 −2 | 2.669 | 33.55 | 21 | 0.05 |
| 2 1 1 | 2.654 | 33.74 | 100 | 0.02 |
| 2 0 −4 | 2.135 | 42.29 | 26 | −0.01 |

Mean square displacements in F1 at 300 K, in the learned potential (Å²)
| O | Ti | Mn | Se |
| --- | --- | --- | --- |
| 0.0126 | 0.0079 | 0.0132 | 0.0103 |

Limits and warnings
Texture, absorption, anomalous scattering and diffuse scattering are left out.
Each ordering is periodic, so lines that come only from its order would be weaker, broader or absent in a disordered sample.
The neutron pattern is the nuclei's alone, with no magnetic lines.
No separate long-range electric term is added to the phonons, so the splitting of longitudinal from transverse optical modes is missing at Γ and rough near it.
Fluorescence from Mn would raise the background at this wavelength (copper Kα₁).
